# The RPA on the volume for S1: Sn2B2OF8

Its other runs
| Program | Run | Functional | Cutoff or basis | k-mesh | Å³/atom | Energy (eV) | With exact exchange (eV) | RPA correlation (eV) |
| --- | --- | --- | --- | --- | --- | --- | --- | --- |
| VASP | RPA | pbe orbitals | 540 eV | 12×6×6 | 12.752 | −73.54357 |  |  |
| VASP | RPA | pbe orbitals | 540 eV | 1×2×2 | 12.752 | −73.65853 |  |  |
| VASP | RPA | pbe orbitals | 540 eV | 3×2×2 | 12.752 | −73.54119 |  |  |
| VASP | RPA | pbe orbitals | 540 eV | 5×2×2 | 12.752 | −73.54224 |  |  |
| VASP | RPA | pbe orbitals | 540 eV | 12×6×6 | 11.538 | −73.08831 |  |  |
| VASP | RPA | pbe orbitals | 540 eV | 12×6×6 | 14.093 | −73.76083 |  |  |
| VASP | RPA | pbe orbitals | 540 eV | 1×2×2 | 11.538 | −73.20652 | −154.39215 | −149.07086 |
| VASP | RPA | pbe orbitals | 600 eV | 3×2×2 | 11.538 | −73.16653 | −152.20064 |  |
| VASP | RPA | pbe orbitals | 600 eV | 3×2×2 | 11.538 | −73.08061 | −152.11233 |  |
| VASP | RPA | pbe orbitals | 400 eV | 1×2×2 | 11.538 | −70.48528 | −152.58809 | −123.48778 |
| VASP | RPA | pbe orbitals | 400 eV | 3×2×2 | 11.538 | −70.48610 | −151.16404 | −123.87956 |
| VASP | RPA | pbe orbitals | 400 eV | 5×2×2 | 11.538 | −70.49317 | −150.87293 | −123.97247 |
| VASP | RPA | pbe orbitals | 540 eV | 3×2×2 | 11.538 | −73.08307 |  |  |
| VASP | RPA | pbe orbitals | 540 eV | 5×2×2 | 11.538 | −73.08478 |  |  |
| VASP | RPA | pbe orbitals | 540 eV | 1×2×2 | 14.093 | −73.87138 | −155.25840 | −148.21821 |
| VASP | RPA | pbe orbitals | 600 eV | 3×2×2 | 14.093 | −73.83967 | −153.46708 |  |
| VASP | RPA | pbe orbitals | 600 eV | 3×2×2 | 14.093 | −73.75288 | −153.37188 |  |
| VASP | RPA | pbe orbitals | 400 eV | 1×2×2 | 14.093 | −71.39103 | −153.67963 | −122.78582 |
| VASP | RPA | pbe orbitals | 400 eV | 3×2×2 | 14.093 | −71.23791 | −152.34776 | −122.96596 |
| VASP | RPA | pbe orbitals | 400 eV | 5×2×2 | 14.093 | −71.25935 | −152.12857 | −123.03445 |
| VASP | RPA | pbe orbitals | 540 eV | 3×2×2 | 14.093 | −73.75911 |  |  |
| VASP | RPA | pbe orbitals | 540 eV | 5×2×2 | 14.093 | −73.75960 |  |  |
